# A search for the first reaction for S1: Fe5Pd4O2F14

Its self-consistent runs, the preliminary ones and those for corrections included. Energies and band edges depend on the cutoff and k-points, and different programs and functionals share no zero
| Program | Functional | Cutoff (eV) | Cell | Å³/atom | k-points | Energy (eV) | Pressure (GPa) | Largest force (eV/Å) |
| --- | --- | --- | --- | --- | --- | --- | --- | --- |
| VASP | r2scan+rvv10 (spin) | 500 | Fe2F6 | 12.283 | 13 | −67.98417 |  | 0.0476 |
| VASP | r2scan+rvv10 (spin) | 600 | Fe2F6 | 11.911 | 10 | −68.11829 | 0.034 | 0.0013 |
| VASP | r2scan+rvv10 | 500 | Fe2F6 | 11.911 | 13 | −63.11593 |  | 0.6662 |
| VASP | r2scan+rvv10 (spin) | 500 | Fe2F6 | 11.911 | 13 | −67.98976 |  | 0.0117 |
| VASP | r2scan+rvv10 (spin) | 500 | Fe2F6 | 11.911 | 13 | −68.33191 |  | 0.1172 |
| VASP | r2scan+rvv10 (spin) | 500 | Fe4F12 | 11.911 | 16 | −136.20739 |  | 0.1313 |
| VASP | r2scan+rvv10 (spin) | 500 | Fe4F12 | 11.911 | 8 | −136.34126 |  | 0.2055 |
| VASP | r2scan+rvv10 (spin) | 500 | Fe4F12 | 11.911 | 16 | −136.43493 |  | 0.1379 |
| VASP | r2scan+rvv10 (spin) | 600 | Fe2F6 | 11.903 | 10 | −68.47460 | 0.034 | 0.0002 |
| VASP | r2scan+rvv10 (spin) | 500 | Pd2O2 | 12.539 | 18 | −56.13627 |  | 0.0000 |
| VASP | r2scan+rvv10 | 600 | Pd2O2 | 12.369 | 24 | −56.15381 | 0.167 | 0.0000 |
| VASP | r2scan+rvv10 (spin) | 500 | Pd2O2 | 12.369 | 40 | −56.13822 |  | 0.0000 |
| VASP | r2scan+rvv10 | 500 | Pd2O2 | 12.369 | 40 | −56.13822 |  | 0.0000 |
| VASP | r2scan+rvv10 (spin) | 500 | Pd4O4 | 12.369 | 20 | −112.27782 |  | 0.0000 |
| VASP | r2scan+rvv10 | 600 | Pd2O2 | 12.369 | 216 | −56.14972 | 0.126 | 0.0000 |
| VASP | r2scan+rvv10 (spin) | 500 | Fe2O2F2 | 11.070 | 20 | −59.67474 |  | 0.0543 |
| VASP | r2scan+rvv10 (spin) | 600 | Fe2O2F2 | 11.113 | 20 | −59.81402 | −0.053 | 0.0079 |
| VASP | r2scan+rvv10 (spin) | 600 | Fe2O2F2 | 11.113 | 84 | −59.81420 | −0.039 | 0.0099 |
| VASP | r2scan+rvv10 | 500 | Fe2O2F2 | 11.113 | 35 | −56.59176 |  | 0.9421 |
| VASP | r2scan+rvv10 (spin) | 500 | Fe2O2F2 | 11.113 | 35 | −59.67862 |  | 0.0067 |
| VASP | r2scan+rvv10 (spin) | 500 | Fe2O2F2 | 11.113 | 35 | −60.29826 |  | 0.7061 |
| VASP | r2scan+rvv10 (spin) | 500 | Fe4O4F4 | 11.113 | 26 | −120.42319 |  | 0.6860 |
| VASP | r2scan+rvv10 (spin) | 500 | Fe4O4F4 | 11.113 | 22 | −120.48894 |  | 0.7746 |
| VASP | r2scan+rvv10 (spin) | 500 | Fe4O4F4 | 11.113 | 26 | −120.40115 |  | 0.7090 |
| VASP | r2scan+rvv10 (spin) | 500 | Fe4O4F4 | 11.113 | 22 | −119.51899 |  | 0.0749 |
| VASP | r2scan+rvv10 (spin) | 500 | Fe4O4F4 | 11.113 | 26 | −120.40411 |  | 0.7152 |
| VASP | r2scan+rvv10 (spin) | 500 | Fe4O4F4 | 11.113 | 24 | −120.39147 |  | 0.7727 |
| VASP | r2scan+rvv10 (spin) | 600 | Fe2O2F2 | 10.780 | 16 | −60.51371 | 0.125 | 0.0060 |
| VASP | r2scan+rvv10 (spin) | 600 | Fe4O4F4 | 10.821 | 10 | −120.92283 | 0.046 | 0.0096 |
| VASP | r2scan+rvv10 | 600 | O1H2 | 650.000 | 1 | −15.06425 | −0.002 | 0.0013 |
| VASP | r2scan+rvv10 | 600 | O1H2 | 650.000 | 1 | −15.06427 | −0.002 | 0.0012 |
| VASP | r2scan+rvv10 (spin) | 500 | H24O12 | 7.553 | 6 | −189.25167 |  | 0.1471 |
| VASP | r2scan+rvv10 | 600 | H24O12 | 7.623 | 6 | −189.36414 | 0.038 | 0.0126 |
| VASP | r2scan+rvv10 | 600 | H24O12 | 7.623 | 16 | −189.36403 | −0.232 | 0.0126 |
| VASP | r2scan+rvv10 (spin) | 500 | H24O12 | 7.799 | 6 | −189.14530 |  | 0.1302 |
| VASP | r2scan+rvv10 | 600 | H24O12 | 7.701 | 6 | −189.29033 | 0.054 | 0.0072 |
| VASP | r2scan+rvv10 | 600 | H24O12 | 7.701 | 18 | −189.29000 | −0.189 | 0.0077 |
| VASP | r2scan+rvv10 (spin) | 500 | H8O4 | 6.227 | 12 | −63.04217 |  | 0.1829 |
| VASP | r2scan+rvv10 | 600 | H8O4 | 6.064 | 12 | −63.09340 | 0.126 | 0.0226 |
| VASP | r2scan+rvv10 | 600 | H8O4 | 6.064 | 40 | −63.09294 | −0.169 | 0.0225 |
| VASP | r2scan+rvv10 (spin) | 500 | Fe1H18O9F3 | 9.062 | 6 | −176.07388 |  | 0.2574 |
| VASP | r2scan+rvv10 (spin) | 600 | Fe1H18O9F3 | 8.783 | 6 | −176.22093 | 0.076 | 0.0263 |
| VASP | r2scan+rvv10 | 500 | Fe1H18O9F3 | 8.783 | 6 | −173.94740 |  | 1.0492 |
| VASP | r2scan+rvv10 (spin) | 500 | Fe1H18O9F3 | 8.783 | 6 | −176.09859 |  | 0.0599 |
| VASP | r2scan+rvv10 (spin) | 600 | Fe1H18O9F3 | 8.783 | 19 | −176.22120 | −0.039 | 0.0246 |
| VASP | r2scan+rvv10 (spin) | 500 | Fe2H2O4 | 8.320 | 20 | −71.53694 |  | 0.0979 |
| VASP | r2scan+rvv10 (spin) | 600 | Fe2H2O4 | 8.322 | 20 | −71.67194 | −0.087 | 0.0086 |
| VASP | r2scan+rvv10 (spin) | 600 | Fe2H2O4 | 8.322 | 84 | −71.67266 | −0.097 | 0.0071 |
| VASP | r2scan+rvv10 | 500 | Fe2H2O4 | 8.322 | 36 | −68.78010 |  | 0.9338 |
| VASP | r2scan+rvv10 (spin) | 500 | Fe2H2O4 | 8.322 | 36 | −71.53951 |  | 0.0467 |
| VASP | r2scan+rvv10 (spin) | 500 | Fe2H2O4 | 8.322 | 36 | −72.09621 |  | 0.3362 |
| VASP | r2scan+rvv10 (spin) | 500 | Fe4H4O8 | 8.322 | 26 | −143.74777 |  | 0.3577 |
| VASP | r2scan+rvv10 (spin) | 500 | Fe4H4O8 | 8.322 | 22 | −143.39495 |  | 0.2224 |
| VASP | r2scan+rvv10 (spin) | 500 | Fe4H4O8 | 8.322 | 22 | −143.97231 |  | 0.5193 |
| VASP | r2scan+rvv10 (spin) | 500 | Fe4H4O8 | 8.322 | 25 | −143.68583 |  | 0.4404 |
| VASP | r2scan+rvv10 (spin) | 500 | Fe2H2O4 | 8.322 | 36 | −71.53782 |  | 0.0467 |
| VASP | r2scan+rvv10 (spin) | 500 | Fe4H4O8 | 8.322 | 26 | −143.73523 |  | 0.3817 |
| VASP | r2scan+rvv10 (spin) | 600 | Fe2H2O4 | 8.154 | 16 | −72.27920 | −0.005 | 0.0033 |
| VASP | r2scan+rvv10 (spin) | 500 | Fe2F6 | 13.007 | 13 | −67.94432 |  | 0.0403 |
| VASP | r2scan+rvv10 (spin) | 600 | Fe2F6 | 11.833 | 6 | −68.11519 | 0.335 | 0.0170 |
| VASP | r2scan+rvv10 | 500 | Fe2F6 | 11.833 | 13 | −63.15313 |  | 0.6642 |
| VASP | r2scan+rvv10 (spin) | 500 | Fe2F6 | 11.833 | 13 | −67.98854 |  | 0.0379 |
| VASP | r2scan+rvv10 (spin) | 500 | Fe2F6 | 11.833 | 13 | −68.33250 |  | 0.1039 |
| VASP | r2scan+rvv10 (spin) | 500 | Fe4F12 | 11.833 | 16 | −136.20211 |  | 0.1257 |
| VASP | r2scan+rvv10 (spin) | 500 | Fe4F12 | 11.833 | 8 | −136.34393 |  | 0.2135 |
| VASP | r2scan+rvv10 (spin) | 500 | Fe4F12 | 11.833 | 16 | −136.43116 |  | 0.1335 |
| VASP | r2scan+rvv10 (spin) | 600 | Fe2F6 | 11.918 | 10 | −68.47501 | 0.010 | 0.0039 |
| VASP | r2scan+rvv10 (spin) | 500 | Fe4O6 | 10.229 | 13 | −111.10627 |  | 0.0813 |
| VASP | r2scan+rvv10 (spin) | 600 | Fe4O6 | 10.246 | 13 | −111.38241 | 0.034 | 0.0098 |
| VASP | r2scan+rvv10 (spin) | 600 | Fe4O6 | 10.246 | 32 | −111.38109 | 0.055 | 0.0086 |
| VASP | r2scan+rvv10 | 500 | Fe4O6 | 10.246 | 16 | −105.29723 |  | 0.7244 |
| VASP | r2scan+rvv10 (spin) | 500 | Fe4O6 | 10.246 | 16 | −111.11388 |  | 0.0334 |
| VASP | r2scan+rvv10 (spin) | 500 | Fe4O6 | 10.246 | 16 | −112.62923 |  | 0.1549 |
| VASP | r2scan+rvv10 (spin) | 500 | Fe4O6 | 10.246 | 16 | −112.04611 |  | 0.2179 |
| VASP | r2scan+rvv10 (spin) | 500 | Fe4O6 | 10.246 | 16 | −111.85858 |  | 0.4332 |
| VASP | r2scan+rvv10 (spin) | 500 | Fe8O12 | 10.246 | 20 | −223.94568 |  | 0.2150 |
| VASP | r2scan+rvv10 (spin) | 500 | Fe8O12 | 10.246 | 20 | −224.32247 |  | 0.3780 |
| VASP | r2scan+rvv10 (spin) | 600 | Fe4O6 | 9.866 | 6 | −113.00786 | 0.121 | 0.0029 |
